# Powder patterns and thermal motion: TaVAu2O6, polymorph S6

DFT here is VASP in r²SCAN+rVV10.

The nominal charges in TaVAu2O6 are Ta +5, V +5, Au +1 and O -2.

Conventional cell of polymorph S6 at 300 K, from DFT's static cell and the learned potential's expansion by zero-point and thermal motion together
| Space group | a (Å) | b | c | α (°) | β | γ |
| --- | --- | --- | --- | --- | --- | --- |
| Cm | 34.865 | 5.813 | 5.375 | 90.0 | 96.3 | 90.0 |

Its highest X-ray peaks from 2θ = 3.1° to 70°, simulated for a wavelength of 1.5406 Å and lines 0.12° wide, each given by the reflection that adds the most at its top, and how far the learned potential's own cell would shift that
| h k l | d (Å) | 2θ (°) | Peak's height (highest = 100) | Shift in 2θ (°) |
| --- | --- | --- | --- | --- |
| 4 0 0 | 8.664 | 10.20 | 100 | 0.04 |
| 8 0 0 | 4.332 | 20.49 | 47 | 0.09 |
| 12 0 0 | 2.888 | 30.94 | 45 | 0.14 |
| 0 2 1 | 2.553 | 35.12 | 31 | 0.02 |
| 6 0 −2 | 2.533 | 35.41 | 29 | −0.07 |
| 4 2 1 | 2.415 | 37.20 | 30 | 0.05 |

Mean square displacements in S6 at 300 K, in the learned potential (Å²)
| O | V | Ta | Au |
| --- | --- | --- | --- |
| 0.0092 | 0.0056 | 0.0051 | 0.0072 |

Limits and warnings
Texture, absorption, anomalous scattering and diffuse scattering are left out.
With the force constants interpolated between the supercell's own wave vectors, S6 has imaginary modes down to 0.09i THz, which are left out of any sum that meets them. At q = (−9/29, −1/29, 4/29) in the conventional cell's reciprocal axes, interpolation gives 0.09i THz, and a supercell that holds that wave vector gives 0.49 THz. So that mode is an artefact of the interpolation.
No separate long-range electric term is added to the phonons, so the splitting of longitudinal from transverse optical modes is missing at Γ and rough near it.
